# Carrier masses: Mg3TeI10, polymorph S5

The nominal charges in Mg3TeI10 are Mg +2, Te +4 and I -1.

Band edges (VASP, r²SCAN without spin–orbit coupling; interpolated by BoltzTraP2)
| State | Share that it stands for at 300 K | k-points | Valence top (eV) | Conduction bottom (eV) | Gap (eV) | Fit's miss at held-out points (meV) |
| --- | --- | --- | --- | --- | --- | --- |
| S5 | 1.00 | 52 | 2.121 | 4.228 | 2.108 | 8.5 |

Effective masses at 300 K and a net doping of 10¹⁷ per cm³, in mₑ (BoltzTraP2; the conductivity mass is the harmonic mean of three perpendicular axes; k and [u v w], a lattice direction within 8°, refer to the cell that was run, which may be oblique and unlike the conventional one, and directions in round brackets are Cartesian in its frame; ± is the largest change with a tenth of the k-points left out)
| State | Carriers | Edge's character in the run that relaxed the cell | Edge at k | Valleys there, with spin | Band's width (eV) | Conductivity mass | Lightest | Heaviest | Density-of-states mass |
| --- | --- | --- | --- | --- | --- | --- | --- | --- | --- |
| S5 | holes | I p 94% | (0, 0, 0) | 2 | 0.12 | 4.86 ± 0.18 | 2.7 along [0 1 0] | over 30 along (0.00, 0.00, 1.00) | 5.7 |
| S5 | electrons | I p 48%, Te p 43% | (0.25, −0.083, 0.056) | 4 | 0.10 | 4.24 ± 0.18 | 2.4 along (0.98, −0.20, 0.00) | over 30 along (0.00, 0.00, 1.00) | 5.9 |

The undoped crystal, with the gap for atoms at rest widened by 0.99 eV, as the dielectric-dependent hybrid of r²SCAN widens it
| State | T (K) | Gap (eV) | N_c (per cm³) | N_v (per cm³) | Carriers of each kind (per cm³) |
| --- | --- | --- | --- | --- | --- |
| S5 | 300 | 3.10 | 3.6×10²⁰ | 3.5×10²⁰ | 3.4×10⁻⁶ |
| S5 | 600 | 3.10 | 9.4×10²⁰ | 1.0×10²¹ | 9.6×10⁷ |
| S5 | 900 | 3.10 | 1.5×10²¹ | 1.8×10²¹ | 3.5×10¹² |

No mobility from the Boltzmann equation
For holes: The holes' conductivity mass is over 3 electron masses, so they would go only about an atomic spacing between collisions, and band transport doesn't describe them.
For electrons: The electrons' conductivity mass is over 3 electron masses, so they would go only about an atomic spacing between collisions, and band transport doesn't describe them.

Wall time and hardware
VASP, r²SCAN, the density and the bands at 52 k-points, with their fit; 28 atoms; 537 s on 60 CPUs (Intel Xeon)
BoltzTraP2, four fits of the bands with their transport sums; 28 atoms; 14 s on 4 CPUs (AMD EPYC)
BoltzTraP2, one fit with the sums for the Hall factor; 28 atoms; 11 s on 16 CPUs (AMD EPYC)
